# The insertion of one atom for F1-1: Zn4Cu5Si2

Its self-consistent runs, the preliminary ones and those for corrections included. Energies and band edges depend on the cutoff and k-points, and different programs and functionals share no zero
| Program | Functional | Cutoff (eV) | Cell | Å³/atom | k-points | Energy (eV) | Pressure (GPa) | Largest force (eV/Å) |
| --- | --- | --- | --- | --- | --- | --- | --- | --- |
| VASP | r2scan+rvv10 | 600 | Cu10Zn8Si4Li1 | 12.628 | 19 | −213.14997 | 0.383 | 0.4398 |
| VASP | r2scan+rvv10 (spin) | 600 | Cu10Zn8Si4Li1 | 12.628 | 19 | −213.14997 | 0.419 | 0.4396 |
| VASP | r2scan+rvv10 (spin) | 600 | Cu10Zn8Si4Li1 | 12.628 | 19 | −213.14997 | 0.483 | 0.4397 |
| VASP | r2scan+rvv10 | 600 | Cu10Zn8Si4Li1 | 12.623 | 19 | −213.36121 | −0.034 | 0.0166 |
| VASP | r2scan+rvv10 | 600 | Cu10Zn8Si4Li1 | 12.534 | 14 | −213.20887 | 0.322 | 0.3390 |
| VASP | r2scan+rvv10 (spin) | 600 | Cu10Zn8Si4Li1 | 12.534 | 14 | −213.20886 | 0.352 | 0.3381 |
| VASP | r2scan+rvv10 (spin) | 600 | Cu10Zn8Si4Li1 | 12.534 | 14 | −213.20886 | 0.333 | 0.3385 |
| VASP | r2scan+rvv10 | 600 | Cu10Zn8Si4Li1 | 12.540 | 14 | −213.37317 | −0.015 | 0.0221 |
| VASP | r2scan+rvv10 | 600 | Cu10Zn8Si4Li1 | 12.541 | 14 | −213.37346 | −0.027 | 0.0066 |
| VASP | r2scan+rvv10 | 600 | Cu10Zn8Si4Li1 | 12.541 | 33 | −213.36999 | 0.210 | 0.0356 |
| VASP | r2scan+rvv10 | 600 | Cu10Zn8Si4 | 12.674 | 14 | −209.31812 | 0.000 | 0.0021 |
| VASP | r2scan+rvv10 | 600 | Cu10Zn8Si4 | 12.674 | 33 | −209.35180 | 0.291 | 0.0467 |
| VASP | r2scan+rvv10 | 600 | Cu10Zn8Si4 | 12.680 | 14 | −209.31813 | −0.021 | 0.0053 |
| VASP | r2scan+rvv10 | 600 | Cu10Zn8Si4 | 12.680 | 33 | −209.34965 | 0.252 | 0.0481 |
